# Ordering by a cluster expansion and Monte Carlo: Cd5Bi6PbO18F6

DFT here is VASP in r²SCAN+rVV10.

## The cells

The lattice of Cd5Bi6PbO18F6 (F2), in its primitive cell (Å, degrees and fractional coordinates), with the shared sites' fillings Cd 0.417, Pb 0.0833, Bi 0.5
P1; a 5.562, b 7.635, c 13.074, α 91.9, β 101.4, γ 91.7
Cd/Pb/Bi 0.813 0.043 0.948
Cd/Pb/Bi 0.223 0.320 0.820
Cd/Pb/Bi 0.781 0.535 0.929
Cd/Pb/Bi 0.093 0.236 0.544
Cd/Pb/Bi 0.173 0.797 0.791
Cd/Pb/Bi 0.508 0.064 0.404
Cd/Pb/Bi 0.605 0.506 0.660
Cd/Pb/Bi 0.039 0.789 0.493
Cd/Pb/Bi 0.650 0.032 0.673
Cd/Pb/Bi 0.387 0.259 0.082
Cd/Pb/Bi 0.916 0.048 0.237
Cd/Pb/Bi 0.324 0.809 0.095
F 0.589 0.211 0.264
F 0.207 0.261 0.393
F 0.559 0.585 0.058
O 0.355 0.960 0.540
F 0.170 0.539 0.577
O 0.914 0.489 0.783
O 0.052 0.775 0.946
O 0.877 0.828 0.627
O 0.554 0.274 0.933
O 0.739 0.238 0.574
F 0.190 0.861 0.294
O 0.532 0.919 0.797
O 0.432 0.571 0.808
O 0.984 0.476 0.191
O 0.870 0.005 0.426
O 0.459 0.547 0.330
O 0.109 0.056 0.105
O 0.919 0.521 0.265
O 0.985 0.084 0.794
O 0.566 0.005 0.059
O 0.079 0.349 0.976
O 0.387 0.256 0.688
F 0.674 0.845 0.239
O 0.540 0.581 0.413

The last line of VASP's OSZICAR on the fine mesh, in eV for the primitive cell
F2-1, 36 atoms: 1 F= -.67248812E+03 E0= -.67248812E+03  d E =-.612489-113  mag=     4.0000
F2-6, 36 atoms: 1 F= -.67237542E+03 E0= -.67237542E+03  d E =-.235795-106  mag=     4.0000
F2-19, 36 atoms: 1 F= -.67224748E+03 E0= -.67224748E+03  d E =-.130890E-85  mag=     4.0000
O4, 36 atoms: 1 F= -.67213912E+03 E0= -.67213912E+03  d E =-.395425E-83  mag=     4.0000
O5, 36 atoms: 1 F= -.67207774E+03 E0= -.67207774E+03  d E =-.766425E-34  mag=     4.0000
O6, 36 atoms: 1 F= -.67206104E+03 E0= -.67206104E+03  d E =-.129063E-40  mag=     4.0000
O7, 36 atoms: 1 F= -.67204394E+03 E0= -.67204394E+03  d E =-.521264-108  mag=     4.0000
O8, 36 atoms: 1 F= -.67203412E+03 E0= -.67203412E+03  d E =-.788498E-48  mag=     4.0000
O9, 36 atoms: 1 F= -.67198137E+03 E0= -.67198137E+03  d E =-.508222-132  mag=     4.0000
O10, 36 atoms: 1 F= -.67191438E+03 E0= -.67191438E+03  d E =-.129538E-93  mag=     4.0000
O11, 36 atoms: 1 F= -.67160037E+03 E0= -.67160037E+03  d E =-.782456E-45  mag=     4.0000
O12, 36 atoms: 1 F= -.67151953E+03 E0= -.67151953E+03  d E =-.310840E-17  mag=     4.0000
O13, 36 atoms: 1 F= -.67115617E+03 E0= -.67115617E+03  d E =-.160456E-65  mag=     4.0000
O14, 36 atoms: 1 F= -.67075882E+03 E0= -.67075882E+03  d E =-.204507E-40  mag=     4.0000

Orderings in DFT, in meV per atom from the lowest. Those without an earlier name are named O with their rank
| Ordering | Atoms | Space group | Volume (Å³/atom) | Gap in r²SCAN+rVV10 (eV) | DFT | Predicted with it left out |
| --- | --- | --- | --- | --- | --- | --- |
| F2-1 | 36 | P1 | 14.91 | 1.057 | 0.00 | 6.96 |
| F2-6 | 36 | P1 | 14.76 | 1.050 | 3.13 | 4.42 |
| F2-19 | 36 | P1 | 14.84 | 1.174 | 6.68 | 19.92 |
| O4 | 36 | P1 | 14.93 | 1.537 | 9.69 | 11.17 |
| O5 | 36 | P1 | 14.72 | 1.102 | 11.40 | 5.02 |
| O6 | 36 | P1 | 15.05 | 1.288 | 11.86 | 20.83 |
| O7 | 36 | P1 | 15.05 | 1.095 | 12.34 | 8.63 |
| O8 | 36 | P1 | 14.82 | 0.951 | 12.61 | 9.28 |
| O9 | 36 | P1 | 15.07 | 1.400 | 14.08 | 12.45 |
| O10 | 36 | P1 | 14.92 | 1.279 | 15.94 | 12.68 |
| O11 | 36 | P1 | 15.07 | 0.629 | 24.66 | 16.66 |
| O12 | 36 | P1 | 15.15 | 0.773 | 26.91 | 39.51 |
| O13 | 36 | P1 | 15.13 | 0.968 | 37.00 | 27.80 |
| O14 | 36 | P1 | 14.89 | 1.308 | 48.04 | 36.54 |

## The lowest new orderings as DFT relaxed them

O4: a 5.488, b 7.551, c 13.204, α 92.2, β 100.3, γ 92.0
Cd 0.841 0.049 0.953
Bi 0.211 0.318 0.820
Cd 0.825 0.566 0.936
Bi 0.091 0.250 0.527
Cd 0.171 0.815 0.793
Cd 0.469 0.043 0.372
Bi 0.627 0.573 0.678
Bi 0.018 0.794 0.481
Pb 0.649 0.042 0.661
Bi 0.410 0.261 0.078
Cd 0.896 0.047 0.228
Bi 0.321 0.811 0.103
F 0.613 0.228 0.266
F 0.160 0.225 0.341
F 0.583 0.609 0.048
O 0.330 0.981 0.524
F 0.195 0.572 0.593
O 0.972 0.534 0.783
O 0.079 0.806 0.952
O 0.886 0.823 0.627
O 0.484 0.194 0.922
O 0.779 0.277 0.607
F 0.152 0.852 0.307
O 0.532 0.839 0.748
O 0.477 0.525 0.819
O 0.988 0.463 0.181
O 0.842 0.035 0.457
O 0.418 0.552 0.360
O 0.138 0.071 0.110
O 0.899 0.529 0.250
O 0.962 0.092 0.798
O 0.603 0.995 0.080
O 0.078 0.344 0.965
O 0.327 0.222 0.684
F 0.630 0.840 0.273
O 0.576 0.497 0.427
Energy 9.69 meV per atom.

O5: a 5.454, b 7.782, c 12.705, α 94.1, β 99.4, γ 92.5
Pb 0.812 0.026 0.949
Bi 0.231 0.323 0.826
Cd 0.784 0.537 0.930
Cd 0.069 0.245 0.534
Cd 0.188 0.791 0.800
Cd 0.497 0.095 0.419
Bi 0.607 0.505 0.649
Bi 0.043 0.781 0.487
Bi 0.686 0.027 0.671
Bi 0.394 0.266 0.089
Cd 0.932 0.059 0.263
Bi 0.313 0.809 0.115
F 0.588 0.191 0.266
F 0.179 0.266 0.369
F 0.528 0.603 0.050
O 0.380 0.921 0.546
F 0.182 0.523 0.568
O 0.898 0.433 0.770
O 0.014 0.785 0.955
O 0.919 0.801 0.641
O 0.574 0.265 0.938
O 0.680 0.308 0.539
F 0.249 0.891 0.307
O 0.568 0.917 0.805
O 0.417 0.559 0.817
O 0.966 0.474 0.179
O 0.884 0.014 0.442
O 0.438 0.546 0.309
O 0.072 0.081 0.105
O 0.911 0.514 0.265
O 0.049 0.074 0.826
O 0.513 0.998 0.046
O 0.105 0.360 0.974
O 0.361 0.256 0.683
F 0.689 0.821 0.224
O 0.513 0.604 0.399
Energy 11.40 meV per atom.

O6: a 5.509, b 7.765, c 12.899, α 91.6, β 100.4, γ 92.5
Cd 0.767 0.998 0.941
Bi 0.226 0.321 0.834
Pb 0.773 0.507 0.935
Cd 0.099 0.192 0.556
Bi 0.163 0.813 0.771
Bi 0.532 0.154 0.399
Bi 0.588 0.485 0.640
Bi 0.060 0.809 0.466
Cd 0.660 0.047 0.668
Cd 0.361 0.208 0.077
Cd 0.812 0.992 0.212
Bi 0.244 0.783 0.104
F 0.623 0.245 0.224
F 0.297 0.400 0.485
F 0.632 0.561 0.074
O 0.386 0.976 0.503
F 0.195 0.625 0.625
O 0.896 0.448 0.776
O 0.982 0.745 0.949
O 0.984 0.925 0.614
O 0.564 0.256 0.933
O 0.727 0.268 0.561
F 0.002 0.764 0.276
O 0.526 0.906 0.785
O 0.430 0.558 0.829
O 0.076 0.409 0.193
O 0.888 0.047 0.402
O 0.550 0.567 0.311
O 0.058 0.019 0.100
O 0.072 0.396 0.286
O 0.036 0.083 0.819
O 0.519 0.943 0.060
O 0.112 0.377 0.979
O 0.383 0.274 0.694
F 0.451 0.925 0.277
O 0.559 0.642 0.396
Energy 11.86 meV per atom.

O7: a 5.512, b 7.668, c 13.052, α 88.2, β 100.2, γ 93.7
Bi 0.797 0.041 0.940
Bi 0.229 0.333 0.817
Cd 0.787 0.540 0.929
Bi 0.104 0.246 0.508
Cd 0.166 0.797 0.793
Cd 0.475 0.013 0.381
Bi 0.631 0.528 0.657
Cd 0.029 0.808 0.508
Pb 0.655 0.047 0.668
Bi 0.377 0.247 0.090
Cd 0.913 0.018 0.257
Bi 0.282 0.792 0.102
F 0.624 0.202 0.259
F 0.204 0.218 0.335
F 0.561 0.634 0.041
O 0.346 0.015 0.540
F 0.181 0.574 0.569
O 0.944 0.508 0.779
O 0.038 0.782 0.949
O 0.843 0.815 0.650
O 0.544 0.283 0.931
O 0.812 0.271 0.600
F 0.158 0.812 0.346
O 0.526 0.948 0.802
O 0.447 0.573 0.794
O 0.944 0.432 0.165
O 0.863 0.038 0.438
O 0.482 0.527 0.359
O 0.103 0.042 0.125
O 0.918 0.515 0.239
O 0.003 0.099 0.796
O 0.511 0.998 0.056
O 0.078 0.323 0.961
O 0.387 0.274 0.686
F 0.592 0.833 0.262
O 0.680 0.540 0.416
Energy 12.34 meV per atom.

O8: a 5.567, b 7.728, c 12.804, α 96.6, β 102.7, γ 90.9
Bi 0.837 0.082 0.950
Cd 0.214 0.329 0.819
Bi 0.764 0.569 0.933
Cd 0.091 0.190 0.546
Cd 0.165 0.793 0.795
Cd 0.509 0.052 0.421
Bi 0.586 0.474 0.655
Bi 0.028 0.749 0.489
Pb 0.645 0.020 0.681
Bi 0.407 0.301 0.090
Bi 0.918 0.046 0.248
Cd 0.338 0.857 0.097
F 0.581 0.189 0.282
F 0.209 0.243 0.396
F 0.394 0.600 0.026
O 0.349 0.917 0.544
F 0.127 0.495 0.583
O 0.900 0.506 0.789
O 0.003 0.833 0.946
O 0.894 0.815 0.629
O 0.580 0.297 0.944
O 0.732 0.210 0.580
F 0.256 0.870 0.277
O 0.534 0.951 0.822
O 0.441 0.580 0.801
O 0.023 0.526 0.174
O 0.881 0.973 0.415
O 0.469 0.537 0.321
O 0.135 0.099 0.107
O 0.926 0.468 0.240
O 0.978 0.081 0.803
O 0.627 0.051 0.071
O 0.068 0.324 0.973
O 0.400 0.246 0.689
F 0.714 0.797 0.204
O 0.510 0.601 0.414
Energy 12.61 meV per atom.

O9: a 5.492, b 7.659, c 13.171, α 93.2, β 101.1, γ 91.5
Bi 0.807 0.037 0.941
Bi 0.226 0.342 0.822
Cd 0.783 0.560 0.920
Cd 0.077 0.196 0.551
Cd 0.164 0.799 0.786
Cd 0.490 0.077 0.431
Bi 0.594 0.480 0.647
Bi 0.023 0.764 0.494
Cd 0.645 0.019 0.678
Bi 0.417 0.285 0.078
Bi 0.911 0.051 0.268
Pb 0.324 0.809 0.100
F 0.524 0.155 0.265
F 0.178 0.257 0.394
F 0.593 0.608 0.051
O 0.322 0.939 0.547
F 0.142 0.495 0.571
O 0.912 0.485 0.768
O 0.014 0.806 0.938
O 0.902 0.817 0.634
O 0.580 0.277 0.933
O 0.703 0.242 0.574
F 0.227 0.879 0.314
O 0.544 0.928 0.822
O 0.425 0.569 0.800
O 0.023 0.491 0.175
O 0.859 0.001 0.421
O 0.469 0.527 0.325
O 0.096 0.110 0.069
O 0.922 0.476 0.248
O 0.007 0.108 0.819
O 0.594 0.015 0.060
O 0.146 0.413 0.966
O 0.374 0.252 0.695
F 0.723 0.804 0.237
O 0.493 0.596 0.411
Energy 14.08 meV per atom.

O10: a 5.565, b 7.586, c 13.020, α 91.7, β 101.4, γ 94.0
Bi 0.812 0.049 0.945
Bi 0.229 0.327 0.829
Cd 0.797 0.532 0.943
Cd 0.078 0.255 0.526
Pb 0.194 0.800 0.801
Cd 0.459 0.067 0.376
Bi 0.617 0.533 0.661
Bi 0.012 0.797 0.484
Bi 0.643 0.066 0.644
Cd 0.411 0.262 0.086
Cd 0.888 0.052 0.225
Bi 0.318 0.805 0.112
F 0.602 0.231 0.254
F 0.133 0.225 0.358
F 0.575 0.557 0.072
O 0.303 0.996 0.527
F 0.244 0.528 0.520
O 0.920 0.482 0.785
O 0.066 0.777 0.945
O 0.968 0.768 0.650
O 0.556 0.266 0.930
O 0.733 0.324 0.577
F 0.135 0.862 0.319
O 0.539 0.928 0.802
O 0.427 0.576 0.828
O 0.991 0.430 0.181
O 0.792 0.016 0.489
O 0.431 0.539 0.320
O 0.144 0.046 0.121
O 0.930 0.521 0.247
O 0.038 0.076 0.799
O 0.590 0.974 0.071
O 0.087 0.331 0.969
O 0.366 0.289 0.688
F 0.606 0.865 0.275
O 0.596 0.515 0.393
Energy 15.94 meV per atom.

O11: a 5.519, b 7.768, c 13.008, α 88.2, β 102.6, γ 94.3
Cd 0.798 0.033 0.937
Bi 0.195 0.319 0.794
Bi 0.776 0.513 0.935
Bi 0.103 0.265 0.512
Pb 0.177 0.792 0.797
Cd 0.456 0.029 0.376
Cd 0.641 0.535 0.659
Cd 0.034 0.821 0.501
Bi 0.668 0.048 0.654
Bi 0.376 0.241 0.074
Cd 0.872 0.021 0.224
Bi 0.283 0.801 0.106
F 0.612 0.202 0.262
F 0.144 0.204 0.326
F 0.502 0.603 0.053
O 0.318 0.041 0.523
F 0.308 0.624 0.549
O 0.942 0.527 0.801
O 0.057 0.791 0.945
O 0.899 0.783 0.651
O 0.526 0.262 0.919
O 0.906 0.316 0.643
F 0.110 0.836 0.334
O 0.527 0.913 0.798
O 0.426 0.559 0.808
O 0.962 0.441 0.174
O 0.815 0.058 0.490
O 0.486 0.518 0.365
O 0.092 0.046 0.103
O 0.912 0.515 0.246
O 0.033 0.066 0.796
O 0.548 0.988 0.068
O 0.059 0.302 0.948
O 0.399 0.280 0.675
F 0.589 0.839 0.277
O 0.679 0.537 0.431
Energy 24.66 meV per atom.

O12: a 5.444, b 7.805, c 13.139, α 93.1, β 101.4, γ 92.7
Pb 0.769 0.063 0.907
Cd 0.227 0.336 0.795
Bi 0.778 0.559 0.939
Bi 0.047 0.289 0.515
Cd 0.170 0.783 0.795
Bi 0.468 0.971 0.338
Cd 0.644 0.557 0.678
Bi 0.013 0.792 0.514
Bi 0.634 0.066 0.647
Bi 0.419 0.266 0.077
Cd 0.886 0.992 0.177
Cd 0.307 0.824 0.066
F 0.748 0.160 0.294
F 0.345 0.200 0.398
F 0.338 0.555 0.028
O 0.376 0.908 0.535
F 0.228 0.575 0.605
O 0.955 0.523 0.815
O 0.983 0.838 0.938
O 0.858 0.805 0.653
O 0.545 0.290 0.925
O 0.773 0.324 0.607
F 0.065 0.872 0.333
O 0.481 0.968 0.774
O 0.475 0.600 0.819
O 0.091 0.555 0.198
O 0.846 0.040 0.511
O 0.564 0.495 0.352
O 0.275 0.035 0.187
O 0.963 0.481 0.249
O 0.936 0.119 0.776
O 0.592 0.015 0.040
O 0.051 0.233 0.006
O 0.319 0.232 0.645
F 0.616 0.778 0.205
O 0.450 0.569 0.409
Energy 26.91 meV per atom.

O13: a 5.469, b 7.704, c 13.186, α 89.6, β 101.2, γ 92.0
Bi 0.838 0.068 0.957
Pb 0.221 0.327 0.827
Cd 0.785 0.536 0.940
Bi 0.047 0.246 0.492
Bi 0.149 0.780 0.788
Cd 0.458 0.953 0.410
Bi 0.594 0.525 0.659
Cd 0.993 0.811 0.517
Bi 0.617 0.065 0.675
Cd 0.416 0.265 0.088
Bi 0.900 0.000 0.227
Cd 0.338 0.808 0.085
F 0.743 0.251 0.228
F 0.229 0.173 0.338
F 0.553 0.566 0.068
O 0.285 0.031 0.552
F 0.118 0.576 0.600
O 0.913 0.507 0.779
O 0.074 0.760 0.940
O 0.714 0.834 0.616
O 0.562 0.277 0.934
O 0.757 0.259 0.585
F 0.208 0.729 0.406
O 0.503 0.950 0.800
O 0.434 0.581 0.805
O 0.086 0.541 0.160
O 0.836 0.035 0.418
O 0.511 0.497 0.329
O 0.129 0.057 0.115
O 0.978 0.573 0.229
O 0.968 0.102 0.780
O 0.630 0.004 0.083
O 0.075 0.323 0.968
O 0.396 0.284 0.695
F 0.496 0.840 0.256
O 0.675 0.534 0.402
Energy 37.00 meV per atom.

O14: a 5.603, b 7.575, c 12.955, α 91.9, β 102.6, γ 91.5
Cd 0.823 0.028 0.947
Cd 0.267 0.294 0.829
Bi 0.827 0.521 0.912
Cd 0.095 0.212 0.546
Bi 0.167 0.803 0.763
Pb 0.504 0.061 0.404
Bi 0.621 0.494 0.641
Cd 0.977 0.787 0.490
Bi 0.625 0.035 0.685
Cd 0.404 0.247 0.074
Bi 0.897 0.038 0.223
Bi 0.326 0.794 0.090
F 0.541 0.221 0.252
F 0.312 0.317 0.438
F 0.712 0.648 0.041
O 0.282 0.924 0.606
F 0.010 0.526 0.549
O 0.932 0.458 0.764
O 0.039 0.766 0.923
O 0.781 0.810 0.630
O 0.641 0.301 0.949
O 0.727 0.197 0.572
F 0.117 0.807 0.246
O 0.485 0.985 0.820
O 0.520 0.595 0.797
O 0.931 0.458 0.230
O 0.916 0.024 0.407
O 0.438 0.560 0.326
O 0.127 0.031 0.091
O 0.923 0.501 0.319
O 0.973 0.062 0.792
O 0.602 0.992 0.075
O 0.161 0.418 0.978
O 0.410 0.269 0.685
F 0.629 0.835 0.251
O 0.491 0.647 0.408
Energy 48.04 meV per atom.

## Every temperature

Canonical Monte Carlo (mchammer), cooling 16 boxes of 6×6×4 cells with 1728 shared sites, for about 124 kept sweeps at each temperature. Energies are from the lowest ordering in DFT, and ± is the standard error over the boxes. Vibrations are left out. The random limit has 42.18 meV per atom (± 8.13 over refits, for its height over the lowest ordering's fitted energy), and an entropy of 0.3061 k per atom, from which the rest is integrated. Its error grows on cooling, and can take it below zero
| T (K) | Energy (meV/atom) | Heat capacity (k per shared site) | Entropy (k/atom) | Free energy (meV/atom) |
| --- | --- | --- | --- | --- |
| 40000 | 40.80 ± 0.06 | 0.002 ± 0.000 | 0.3059 | −1013.76 |
| 16000 | 38.11 ± 0.04 | 0.010 ± 0.000 | 0.3046 | −381.83 |
| 9000 | 35.07 ± 0.04 | 0.025 ± 0.001 | 0.3015 | −198.77 |
| 6000 | 31.96 ± 0.03 | 0.050 ± 0.003 | 0.2965 | −121.34 |
| 4000 | 27.87 ± 0.03 | 0.097 ± 0.005 | 0.2866 | −70.92 |
| 3000 | 24.40 ± 0.03 | 0.141 ± 0.007 | 0.2749 | −46.66 |
| 2400 | 21.42 ± 0.03 | 0.194 ± 0.014 | 0.2619 | −32.75 |
| 2000 | 18.88 ± 0.03 | 0.263 ± 0.014 | 0.2484 | −23.93 |
| 1700 | 16.49 ± 0.03 | 0.293 ± 0.010 | 0.2333 | −17.69 |
| 1450 | 14.09 ± 0.02 | 0.375 ± 0.022 | 0.2155 | −12.84 |
| 1200 | 11.41 ± 0.02 | 0.393 ± 0.009 | 0.1918 | −8.43 |
| 1163 | 10.95 ± 0.02 | 0.420 ± 0.020 | 0.1873 | −7.82 |
| 1117 | 10.41 ± 0.02 | 0.387 ± 0.013 | 0.1818 | −7.09 |
| 1050 | 9.59 ± 0.01 | 0.410 ± 0.012 | 0.1730 | −6.07 |
| 1024 | 9.28 ± 0.01 | 0.424 ± 0.017 | 0.1695 | −5.68 |
| 977 | 8.65 ± 0.01 | 0.408 ± 0.010 | 0.1623 | −5.01 |
| 931 | 8.09 ± 0.01 | 0.399 ± 0.011 | 0.1555 | −4.38 |
| 900 | 7.70 ± 0.01 | 0.441 ± 0.014 | 0.1505 | −3.97 |
| 838 | 6.93 ± 0.01 | 0.420 ± 0.017 | 0.1402 | −3.19 |
| 780 | 6.23 ± 0.02 | 0.422 ± 0.016 | 0.1301 | −2.52 |
| 744 | 5.75 ± 0.02 | 0.365 ± 0.022 | 0.1227 | −2.12 |
| 680 | 4.98 ± 0.03 | 0.327 ± 0.017 | 0.1103 | −1.48 |
| 600 | 4.16 ± 0.03 | 0.295 ± 0.020 | 0.0952 | −0.77 |
| 520 | 3.33 ± 0.04 | 0.211 ± 0.018 | 0.0780 | −0.17 |
| 450 | 2.79 ± 0.02 | 0.186 ± 0.018 | 0.0652 | 0.27 |
| 390 | 2.44 ± 0.02 | 0.172 ± 0.018 | 0.0553 | 0.58 |
| 340 | 2.15 ± 0.02 | 0.107 ± 0.016 | 0.0462 | 0.80 |
| 300 | 1.97 ± 0.02 | 0.113 ± 0.018 | 0.0395 | 0.95 |
| 260 | 1.81 ± 0.02 | 0.054 ± 0.007 | 0.0328 | 1.07 |
| 225 | 1.71 ± 0.02 | 0.040 ± 0.006 | 0.0279 | 1.17 |
| 195 | 1.63 ± 0.02 | 0.022 ± 0.003 | 0.0237 | 1.23 |
| 170 | 1.59 ± 0.02 | 0.024 ± 0.007 | 0.0207 | 1.28 |
| 145 | 1.55 ± 0.02 | 0.016 ± 0.002 | 0.0183 | 1.32 |
| 125 | 1.52 ± 0.02 | 0.015 ± 0.002 | 0.0159 | 1.35 |
| 105 | 1.51 ± 0.02 | 0.011 ± 0.003 | 0.0145 | 1.38 |
| 90 | 1.50 ± 0.02 | 0.012 ± 0.003 | 0.0135 | 1.40 |
| 75 | 1.50 ± 0.02 | 0.005 ± 0.002 | 0.0125 | 1.41 |
| 62 | 1.49 ± 0.02 | 0.001 ± 0.000 | 0.0120 | 1.43 |
| 50 | 1.49 ± 0.02 | 0.000 ± 0.000 | 0.0116 | 1.44 |
| 40 | 1.49 ± 0.02 | 0.000 ± 0.000 | 0.0116 | 1.45 |

Order of Cd/Pb/Bi in those boxes. α is the Warren–Cowley parameter of a shell, with its number of neighbours: negative where unlike neighbours are commoner than by chance. The strongest wave's share of the occupations' variance, and the correlation beyond a quarter of the box along each axis (a root mean square), are near 0 without long-range order. Both leave out the order that comes from each element's preference for kinds of site, which the next table has, so they are also 0 in a crystal that is fully ordered in that way
| T (K) | α at 3.81 Å (10.7) | α at 4.66 Å (0.333) | α at 5.03 Å (0.667) | α at 5.24 Å (0.333) | α at 5.56 Å (3.5) | Strongest wave | Far along a | Far along b | Far along c |
| --- | --- | --- | --- | --- | --- | --- | --- | --- | --- |
| 40000 | −0.006 | −0.005 | −0.003 | −0.001 | 0.000 | 0.023 | 0.02 | 0.02 | 0.02 |
| 16000 | −0.010 | −0.004 | 0.005 | 0.000 | 0.006 | 0.023 | 0.02 | 0.02 | 0.02 |
| 9000 | −0.019 | −0.007 | 0.002 | −0.001 | 0.010 | 0.023 | 0.02 | 0.02 | 0.02 |
| 6000 | −0.025 | −0.013 | 0.003 | −0.004 | 0.026 | 0.023 | 0.02 | 0.02 | 0.02 |
| 4000 | −0.036 | −0.032 | 0.008 | −0.008 | 0.049 | 0.022 | 0.02 | 0.02 | 0.02 |
| 3000 | −0.045 | −0.048 | 0.014 | −0.007 | 0.076 | 0.022 | 0.02 | 0.02 | 0.02 |
| 2400 | −0.055 | −0.075 | 0.016 | −0.017 | 0.112 | 0.022 | 0.02 | 0.02 | 0.02 |
| 2000 | −0.066 | −0.103 | 0.032 | −0.022 | 0.143 | 0.022 | 0.02 | 0.02 | 0.02 |
| 1700 | −0.076 | −0.135 | 0.043 | −0.036 | 0.183 | 0.021 | 0.02 | 0.02 | 0.02 |
| 1450 | −0.088 | −0.183 | 0.071 | −0.054 | 0.229 | 0.021 | 0.02 | 0.02 | 0.02 |
| 1200 | −0.102 | −0.253 | 0.124 | −0.106 | 0.292 | 0.021 | 0.02 | 0.02 | 0.02 |
| 1163 | −0.105 | −0.267 | 0.142 | −0.118 | 0.304 | 0.020 | 0.02 | 0.02 | 0.02 |
| 1117 | −0.108 | −0.282 | 0.153 | −0.127 | 0.319 | 0.021 | 0.02 | 0.02 | 0.02 |
| 1050 | −0.114 | −0.309 | 0.181 | −0.153 | 0.342 | 0.021 | 0.02 | 0.02 | 0.02 |
| 1024 | −0.116 | −0.320 | 0.193 | −0.161 | 0.352 | 0.020 | 0.02 | 0.02 | 0.02 |
| 977 | −0.120 | −0.343 | 0.216 | −0.184 | 0.371 | 0.020 | 0.02 | 0.02 | 0.02 |
| 931 | −0.123 | −0.366 | 0.241 | −0.205 | 0.389 | 0.020 | 0.02 | 0.02 | 0.02 |
| 900 | −0.126 | −0.378 | 0.256 | −0.220 | 0.401 | 0.021 | 0.03 | 0.02 | 0.02 |
| 838 | −0.131 | −0.411 | 0.295 | −0.256 | 0.425 | 0.020 | 0.03 | 0.02 | 0.02 |
| 780 | −0.136 | −0.439 | 0.334 | −0.288 | 0.451 | 0.021 | 0.04 | 0.02 | 0.02 |
| 744 | −0.140 | −0.459 | 0.357 | −0.313 | 0.467 | 0.022 | 0.05 | 0.02 | 0.02 |
| 680 | −0.146 | −0.489 | 0.408 | −0.358 | 0.498 | 0.023 | 0.06 | 0.02 | 0.02 |
| 600 | −0.152 | −0.535 | 0.473 | −0.419 | 0.534 | 0.024 | 0.07 | 0.02 | 0.02 |
| 520 | −0.159 | −0.574 | 0.551 | −0.488 | 0.576 | 0.024 | 0.09 | 0.02 | 0.02 |
| 450 | −0.164 | −0.603 | 0.592 | −0.531 | 0.605 | 0.026 | 0.11 | 0.02 | 0.02 |
| 390 | −0.168 | −0.620 | 0.626 | −0.556 | 0.631 | 0.026 | 0.12 | 0.02 | 0.02 |
| 340 | −0.171 | −0.640 | 0.672 | −0.585 | 0.659 | 0.028 | 0.14 | 0.02 | 0.03 |
| 300 | −0.174 | −0.652 | 0.701 | −0.597 | 0.676 | 0.030 | 0.15 | 0.03 | 0.03 |
| 260 | −0.176 | −0.661 | 0.727 | −0.609 | 0.696 | 0.029 | 0.16 | 0.03 | 0.03 |
| 225 | −0.178 | −0.672 | 0.758 | −0.616 | 0.711 | 0.030 | 0.17 | 0.02 | 0.03 |
| 195 | −0.180 | −0.682 | 0.781 | −0.622 | 0.725 | 0.031 | 0.18 | 0.03 | 0.03 |
| 170 | −0.180 | −0.687 | 0.799 | −0.624 | 0.733 | 0.031 | 0.18 | 0.03 | 0.03 |
| 145 | −0.181 | −0.690 | 0.817 | −0.625 | 0.740 | 0.031 | 0.18 | 0.03 | 0.03 |
| 125 | −0.181 | −0.691 | 0.838 | −0.625 | 0.748 | 0.031 | 0.19 | 0.03 | 0.03 |
| 105 | −0.181 | −0.691 | 0.846 | −0.625 | 0.752 | 0.031 | 0.19 | 0.03 | 0.03 |
| 90 | −0.181 | −0.691 | 0.853 | −0.625 | 0.755 | 0.031 | 0.19 | 0.03 | 0.03 |
| 75 | −0.181 | −0.691 | 0.858 | −0.625 | 0.757 | 0.031 | 0.19 | 0.03 | 0.03 |
| 62 | −0.181 | −0.691 | 0.860 | −0.625 | 0.758 | 0.031 | 0.19 | 0.03 | 0.03 |
| 50 | −0.181 | −0.691 | 0.862 | −0.625 | 0.758 | 0.030 | 0.19 | 0.03 | 0.03 |
| 40 | −0.181 | −0.691 | 0.862 | −0.625 | 0.758 | 0.030 | 0.19 | 0.03 | 0.03 |

The three sizes side by side, as 4×2×2 / 6×4×2 / 6×6×4 cells, with about 2667 / 754 / 124 kept sweeps at each temperature. A larger box whose energy stays above a smaller one's may have fallen out of equilibrium, and its entropy is then too high
| T (K) | Energy (meV/atom) | Heat capacity (k per shared site) | Strongest wave of Cd/Pb/Bi |
| --- | --- | --- | --- |
| 40000 | 40.65 / 40.83 / 40.80 | 0.00 / 0.00 / 0.00 | 0.16 / 0.06 / 0.02 |
| 16000 | 38.00 / 38.12 / 38.11 | 0.01 / 0.01 / 0.01 | 0.16 / 0.06 / 0.02 |
| 9000 | 34.96 / 35.04 / 35.07 | 0.03 / 0.03 / 0.03 | 0.16 / 0.06 / 0.02 |
| 6000 | 31.85 / 31.95 / 31.96 | 0.05 / 0.05 / 0.05 | 0.15 / 0.06 / 0.02 |
| 4000 | 27.78 / 27.92 / 27.87 | 0.09 / 0.10 / 0.10 | 0.15 / 0.06 / 0.02 |
| 3000 | 24.32 / 24.40 / 24.40 | 0.15 / 0.15 / 0.14 | 0.15 / 0.06 / 0.02 |
| 2400 | 21.35 / 21.41 / 21.42 | 0.20 / 0.21 / 0.19 | 0.14 / 0.06 / 0.02 |
| 2000 | 18.72 / 18.84 / 18.88 | 0.25 / 0.25 / 0.26 | 0.14 / 0.06 / 0.02 |
| 1700 | 16.35 / 16.43 / 16.49 | 0.30 / 0.30 / 0.29 | 0.13 / 0.06 / 0.02 |
| 1450 | 14.00 / 14.07 / 14.09 | 0.35 / 0.34 / 0.37 | 0.12 / 0.05 / 0.02 |
| 1200 | 11.28 / 11.36 / 11.41 | 0.41 / 0.40 / 0.39 | 0.11 / 0.05 / 0.02 |
| 1163 | 10.78 / 10.95 / 10.95 | 0.41 / 0.41 / 0.42 | 0.11 / 0.05 / 0.02 |
| 1117 | 10.25 / 10.39 / 10.41 | 0.43 / 0.43 / 0.39 | 0.11 / 0.05 / 0.02 |
| 1050 | 9.47 / 9.56 / 9.59 | 0.42 / 0.42 / 0.41 | 0.11 / 0.05 / 0.02 |
| 1024 | 9.15 / 9.24 / 9.28 | 0.45 / 0.44 / 0.42 | 0.11 / 0.05 / 0.02 |
| 977 | 8.56 / 8.65 / 8.65 | 0.45 / 0.43 / 0.41 | 0.10 / 0.05 / 0.02 |
| 931 | 8.02 / 8.07 / 8.09 | 0.44 / 0.44 / 0.40 | 0.10 / 0.05 / 0.02 |
| 900 | 7.60 / 7.69 / 7.70 | 0.43 / 0.43 / 0.44 | 0.10 / 0.05 / 0.02 |
| 838 | 6.80 / 6.91 / 6.93 | 0.43 / 0.43 / 0.42 | 0.09 / 0.05 / 0.02 |
| 780 | 6.08 / 6.20 / 6.23 | 0.42 / 0.42 / 0.42 | 0.09 / 0.05 / 0.02 |
| 744 | 5.61 / 5.79 / 5.75 | 0.40 / 0.40 / 0.36 | 0.09 / 0.05 / 0.02 |
| 680 | 4.94 / 5.01 / 4.98 | 0.37 / 0.39 / 0.33 | 0.09 / 0.04 / 0.02 |
| 600 | 4.13 / 4.11 / 4.16 | 0.33 / 0.35 / 0.29 | 0.08 / 0.04 / 0.02 |
| 520 | 3.39 / 3.40 / 3.33 | 0.29 / 0.29 / 0.21 | 0.07 / 0.05 / 0.02 |
| 450 | 2.81 / 2.83 / 2.79 | 0.24 / 0.23 / 0.19 | 0.07 / 0.05 / 0.03 |
| 390 | 2.45 / 2.40 / 2.44 | 0.23 / 0.17 / 0.17 | 0.06 / 0.06 / 0.03 |
| 340 | 2.07 / 2.11 / 2.15 | 0.18 / 0.15 / 0.11 | 0.06 / 0.07 / 0.03 |
| 300 | 1.87 / 1.93 / 1.97 | 0.17 / 0.12 / 0.11 | 0.05 / 0.07 / 0.03 |
| 260 | 1.70 / 1.80 / 1.81 | 0.15 / 0.09 / 0.05 | 0.05 / 0.07 / 0.03 |
| 225 | 1.55 / 1.68 / 1.71 | 0.08 / 0.06 / 0.04 | 0.04 / 0.07 / 0.03 |
| 195 | 1.49 / 1.63 / 1.63 | 0.06 / 0.04 / 0.02 | 0.04 / 0.07 / 0.03 |
| 170 | 1.44 / 1.60 / 1.59 | 0.05 / 0.03 / 0.02 | 0.04 / 0.07 / 0.03 |
| 145 | 1.40 / 1.57 / 1.55 | 0.03 / 0.03 / 0.02 | 0.04 / 0.07 / 0.03 |
| 125 | 1.39 / 1.55 / 1.52 | 0.02 / 0.02 / 0.01 | 0.04 / 0.07 / 0.03 |
| 105 | 1.38 / 1.54 / 1.51 | 0.02 / 0.02 / 0.01 | 0.04 / 0.07 / 0.03 |
| 90 | 1.37 / 1.53 / 1.50 | 0.02 / 0.01 / 0.01 | 0.04 / 0.07 / 0.03 |
| 75 | 1.36 / 1.52 / 1.50 | 0.01 / 0.00 / 0.00 | 0.04 / 0.06 / 0.03 |
| 62 | 1.36 / 1.52 / 1.49 | 0.01 / 0.00 / 0.00 | 0.04 / 0.06 / 0.03 |
| 50 | 1.36 / 1.52 / 1.49 | 0.00 / 0.00 / 0.00 | 0.04 / 0.06 / 0.03 |
| 40 | 1.36 / 1.52 / 1.49 | 0.00 / 0.00 / 0.00 | 0.04 / 0.06 / 0.03 |
